# A search for the easiest hydrolysis for S1: Lu2Cr3I12F3

Its self-consistent runs, the preliminary ones and those for corrections included. Energies and band edges depend on the cutoff and k-points, and different programs and functionals share no zero
| Program | Functional | Cutoff (eV) | Cell | Å³/atom | k-points | Energy (eV) | Pressure (GPa) | Largest force (eV/Å) |
| --- | --- | --- | --- | --- | --- | --- | --- | --- |
| VASP | r2scan+rvv10 (spin) | 500 | Cr2I6 | 38.017 | 4 | −184.02328 |  | 0.0272 |
| VASP | r2scan+rvv10 (spin) | 600 | Cr2I6 | 34.283 | 4 | −184.17204 | 0.036 | 0.0084 |
| VASP | r2scan+rvv10 (spin) | 600 | Cr2I6 | 34.304 | 4 | −184.17276 | 0.004 | 0.0015 |
| VASP | r2scan+rvv10 (spin) | 500 | Cr2I6 | 34.304 | 4 | −184.08485 |  | 0.0154 |
| VASP | r2scan+rvv10 (spin) | 500 | Cr2I6 | 34.304 | 4 | −184.13280 |  | 0.0036 |
| VASP | r2scan+rvv10 (spin) | 500 | Cr4I12 | 34.304 | 4 | −368.24765 |  | 0.0143 |
| VASP | r2scan+rvv10 (spin) | 500 | Cr2I6 | 34.304 | 8 | −184.13036 |  | 0.0064 |
| VASP | r2scan+rvv10 (spin) | 500 | Cr4I12 | 34.304 | 4 | −368.16455 |  | 0.0209 |
| VASP | r2scan+rvv10 (spin) | 600 | Cr2I6 | 34.304 | 18 | −184.16896 | 0.007 | 0.0025 |
| VASP | r2scan+rvv10 (spin) | 500 | Cr2I6 | 38.017 | 14 | −184.02242 |  | 0.0258 |
| VASP | r2scan+rvv10 (spin) | 500 | Cr2I6 | 38.017 | 14 | −183.98280 |  | 0.0087 |
| VASP | r2scan+rvv10 (spin) | 500 | Cr4I12 | 38.017 | 8 | −368.03999 |  | 0.0269 |
| VASP | r2scan+rvv10 (spin) | 500 | Lu4F12 | 11.794 | 10 | −253.84301 |  | 0.1122 |
| VASP | r2scan+rvv10 | 600 | Lu4F12 | 11.367 | 10 | −253.97538 | 0.053 | 0.0109 |
| VASP | r2scan+rvv10 | 600 | Lu4F12 | 11.374 | 10 | −253.97363 | −0.239 | 0.0109 |
| VASP | r2scan+rvv10 | 600 | Lu4F12 | 11.374 | 30 | −253.97391 | −0.344 | 0.0108 |
| VASP | r2scan+rvv10 (spin) | 500 | Lu2I6 | 43.839 | 4 | −232.92899 |  | 0.0352 |
| VASP | r2scan+rvv10 | 600 | Lu2I6 | 40.850 | 4 | −232.99823 | −0.004 | 0.0019 |
| VASP | r2scan+rvv10 | 600 | Lu2I6 | 40.850 | 14 | −232.99900 | −0.018 | 0.0018 |
| VASP | r2scan+rvv10 (spin) | 500 | Cr2I6 | 38.572 | 10 | −183.99673 |  | 0.0226 |
| VASP | r2scan+rvv10 (spin) | 600 | Cr2I6 | 34.518 | 7 | −184.16519 | −0.006 | 0.0035 |
| VASP | r2scan+rvv10 (spin) | 600 | Cr2I6 | 34.513 | 7 | −184.16485 | 0.008 | 0.0008 |
| VASP | r2scan+rvv10 (spin) | 500 | Cr2I6 | 34.513 | 10 | −184.08229 |  | 0.0197 |
| VASP | r2scan+rvv10 (spin) | 500 | Cr2I6 | 34.513 | 10 | −184.12446 |  | 0.0043 |
| VASP | r2scan+rvv10 (spin) | 500 | Cr4I12 | 34.513 | 6 | −368.19960 |  | 0.0233 |
| VASP | r2scan+rvv10 (spin) | 500 | Cr2I6 | 34.513 | 11 | −184.12000 |  | 0.0059 |
| VASP | r2scan+rvv10 (spin) | 500 | Cr4I12 | 34.513 | 7 | −368.17442 |  | 0.0215 |
| VASP | r2scan+rvv10 (spin) | 500 | Cr2I6 | 34.513 | 10 | −184.12384 |  | 0.0040 |
| VASP | r2scan+rvv10 (spin) | 500 | Cr4I12 | 34.513 | 6 | −368.24716 |  | 0.0063 |
| VASP | r2scan+rvv10 (spin) | 500 | Cr2I6 | 34.513 | 11 | −184.12416 |  | 0.0025 |
| VASP | r2scan+rvv10 (spin) | 600 | Cr2I6 | 34.513 | 30 | −184.16492 | 0.005 | 0.0025 |
| VASP | r2scan+rvv10 (spin) | 500 | Cr2I6 | 38.572 | 16 | −183.99683 |  | 0.0221 |
| VASP | r2scan+rvv10 (spin) | 500 | Cr2I6 | 38.572 | 16 | −183.95873 |  | 0.0175 |
| VASP | r2scan+rvv10 (spin) | 500 | Cr4I12 | 38.572 | 12 | −367.99665 |  | 0.0225 |
| VASP | r2scan+rvv10 (spin) | 500 | Cr2I6 | 38.572 | 22 | −183.99695 |  | 0.0221 |
| VASP | r2scan+rvv10 | 600 | O1H2 | 650.000 | 1 | −15.06425 | −0.002 | 0.0013 |
| VASP | r2scan+rvv10 | 600 | O1H2 | 650.000 | 1 | −15.06427 | −0.002 | 0.0012 |
| VASP | r2scan+rvv10 | 600 | F1H1 | 975.000 | 1 | −9.02222 | 0.001 | 0.0003 |
| VASP | r2scan+rvv10 | 600 | F1H1 | 975.000 | 1 | −9.02222 | 0.001 | 0.0004 |
| VASP | r2scan+rvv10 (spin) | 500 | Lu2H6O6 | 8.128 | 12 | −159.16960 |  | 0.1365 |
| VASP | r2scan+rvv10 | 600 | Lu2H6O6 | 8.098 | 9 | −159.21197 | −0.021 | 0.0064 |
| VASP | r2scan+rvv10 | 600 | Lu2H6O6 | 8.098 | 25 | −159.21194 | −0.014 | 0.0066 |
| VASP | r2scan+rvv10 (spin) | 500 | Cr4H12O12 | 7.411 | 6 | −220.67665 |  | 0.3306 |
| VASP | r2scan+rvv10 (spin) | 600 | Cr4H12O12 | 7.293 | 6 | −220.82733 | −0.076 | 0.0273 |
| VASP | r2scan+rvv10 | 500 | Cr4H12O12 | 7.293 | 6 | −209.96546 |  | 0.6053 |
| VASP | r2scan+rvv10 (spin) | 500 | Cr4H12O12 | 7.293 | 6 | −220.72107 |  | 0.0503 |
| VASP | r2scan+rvv10 (spin) | 500 | Cr4H12O12 | 7.293 | 6 | −220.71129 |  | 0.0479 |
| VASP | r2scan+rvv10 (spin) | 500 | Cr4H12O12 | 7.293 | 14 | −220.70977 |  | 0.0555 |
| VASP | r2scan+rvv10 (spin) | 600 | Cr4H12O12 | 7.293 | 23 | −220.82632 | −0.094 | 0.0272 |
